# A search for the first reaction for F1-1: CoRe6Au

Its self-consistent runs, the preliminary ones and those for corrections included. Energies and band edges depend on the cutoff and k-points, and different programs and functionals share no zero
| Program | Functional | Cutoff (eV) | Cell | Å³/atom | k-points | Energy (eV) | Pressure (GPa) | Largest force (eV/Å) |
| --- | --- | --- | --- | --- | --- | --- | --- | --- |
| VASP | r2scan+rvv10 (spin) | 500 | Co2Re6 | 13.645 | 12 | −350.87484 |  | 0.1345 |
| VASP | r2scan+rvv10 (spin) | 600 | Co2Re6 | 13.424 | 12 | −351.04934 | −0.099 | 0.0003 |
| VASP | r2scan+rvv10 | 500 | Co2Re6 | 13.424 | 35 | −350.93971 |  | 0.0407 |
| VASP | r2scan+rvv10 (spin) | 500 | Co2Re6 | 13.424 | 35 | −350.93971 |  | 0.0325 |
| VASP | r2scan+rvv10 (spin) | 500 | Co2Re6 | 13.424 | 35 | −350.93977 |  | 0.0294 |
| VASP | r2scan+rvv10 (spin) | 500 | Co2Re6 | 13.424 | 35 | −350.93970 |  | 0.0362 |
| VASP | r2scan+rvv10 (spin) | 500 | Co4Re12 | 13.424 | 46 | −701.87862 |  | 0.0332 |
| VASP | r2scan+rvv10 (spin) | 600 | Co2Re6 | 13.424 | 50 | −351.08145 | −0.298 | 0.0202 |
| VASP | r2scan+rvv10 (spin) | 600 | Co2Re6 | 13.424 | 50 | −351.08145 | −0.238 | 0.0220 |
| VASP | r2scan+rvv10 | 600 | O1H2 | 650.000 | 1 | −15.06425 | −0.002 | 0.0013 |
| VASP | r2scan+rvv10 | 600 | O1H2 | 650.000 | 1 | −15.06427 | −0.002 | 0.0012 |
| VASP | r2scan+rvv10 (spin) | 500 | H24O12 | 7.553 | 6 | −189.25167 |  | 0.1471 |
| VASP | r2scan+rvv10 | 600 | H24O12 | 7.623 | 6 | −189.36414 | 0.038 | 0.0126 |
| VASP | r2scan+rvv10 | 600 | H24O12 | 7.623 | 16 | −189.36394 | −0.233 | 0.0126 |
| VASP | r2scan+rvv10 (spin) | 500 | H24O12 | 7.799 | 6 | −189.14530 |  | 0.1302 |
| VASP | r2scan+rvv10 | 600 | H24O12 | 7.701 | 6 | −189.29032 | 0.011 | 0.0062 |
| VASP | r2scan+rvv10 | 600 | H24O12 | 7.701 | 18 | −189.29003 | −0.193 | 0.0065 |
| VASP | r2scan+rvv10 (spin) | 500 | H8O4 | 6.227 | 12 | −63.04217 |  | 0.1829 |
| VASP | r2scan+rvv10 | 600 | H8O4 | 6.065 | 12 | −63.09342 | 0.128 | 0.0228 |
| VASP | r2scan+rvv10 | 600 | H8O4 | 6.065 | 40 | −63.09322 | −0.156 | 0.0229 |
| VASP | r2scan+rvv10 (spin) | 500 | Re8H1 | 13.350 | 12 | −434.31283 |  | 0.3173 |
| VASP | r2scan+rvv10 | 600 | Re8H1 | 13.187 | 14 | −434.35715 | 0.061 | 0.0054 |
| VASP | r2scan+rvv10 (spin) | 500 | Re8H1 | 13.187 | 31 | −434.25997 |  | 0.2995 |
| VASP | r2scan+rvv10 | 500 | Re8H1 | 13.187 | 31 | −434.25997 |  | 0.2988 |
| VASP | r2scan+rvv10 | 600 | Re8H1 | 13.187 | 56 | −434.33522 | −0.155 | 0.2634 |
| VASP | r2scan+rvv10 | 600 | Re8H1 | 13.212 | 56 | −434.36117 | −0.027 | 0.0090 |
| VASP | r2scan+rvv10 (spin) | 500 | Co1H2O2 | 7.898 | 24 | −37.24072 |  | 0.1393 |
| VASP | r2scan+rvv10 (spin) | 600 | Co1H2O2 | 7.618 | 31 | −37.32871 | 0.254 | 0.0309 |
| VASP | r2scan+rvv10 | 500 | Co1H2O2 | 7.618 | 80 | −36.17091 |  | 1.6285 |
| VASP | r2scan+rvv10 (spin) | 500 | Co1H2O2 | 7.618 | 80 | −37.25743 |  | 0.0795 |
| VASP | r2scan+rvv10 (spin) | 500 | Co2H4O4 | 7.618 | 116 | −75.30586 |  | 0.1522 |
| VASP | r2scan+rvv10 (spin) | 500 | Co1H2O2 | 7.618 | 94 | −37.25750 |  | 0.0797 |
| VASP | r2scan+rvv10 (spin) | 500 | Co2H4O4 | 7.618 | 50 | −74.52076 |  | 0.0760 |
| VASP | r2scan+rvv10 (spin) | 500 | Co2H4O4 | 7.618 | 108 | −75.30164 |  | 0.1531 |
| VASP | r2scan+rvv10 (spin) | 500 | Co1H2O2 | 7.617 | 72 | −37.64340 |  | 0.4671 |
| VASP | r2scan+rvv10 (spin) | 500 | Co1H2O2 | 7.618 | 32 | −37.28455 |  | 0.0908 |
| VASP | r2scan+rvv10 (spin) | 500 | Co1H2O2 | 7.617 | 72 | −37.64968 |  | 0.2606 |
| VASP | r2scan+rvv10 (spin) | 500 | Co2H4O4 | 7.617 | 74 | −75.30039 |  | 0.4710 |
| VASP | r2scan+rvv10 (spin) | 500 | Co1H2O2 | 7.618 | 38 | −37.25758 |  | 0.0800 |
| VASP | r2scan+rvv10 (spin) | 500 | Co2H4O4 | 7.617 | 74 | −75.27777 |  | 0.2634 |
| VASP | r2scan+rvv10 (spin) | 600 | Co2H4O4 | 7.790 | 15 | −75.42689 | 0.000 | 0.0034 |
| VASP | r2scan+rvv10 (spin) | 600 | Co2H4O4 | 7.781 | 18 | −75.42628 | −0.014 | 0.0040 |
| VASP | r2scan+rvv10 (spin) | 600 | Co2H4O4 | 7.787 | 23 | −75.42654 | −0.051 | 0.0076 |
| VASP | r2scan+rvv10 (spin) | 600 | Co2H4O4 | 7.790 | 116 | −75.42718 | −0.226 | 0.0037 |
| VASP | r2scan+rvv10 (spin) | 600 | Co2H4O4 | 7.781 | 126 | −75.42751 | −0.163 | 0.0044 |
| VASP | r2scan+rvv10 (spin) | 600 | Co2H4O4 | 7.787 | 146 | −75.42705 | −0.208 | 0.0077 |
| VASP | r2scan+rvv10 (spin) | 500 | Co2H4O4 | 7.975 | 32 | −74.97033 |  | 0.1338 |
| VASP | r2scan+rvv10 (spin) | 600 | Co2H4O4 | 7.730 | 58 | −75.42633 | 0.084 | 0.0124 |
| VASP | r2scan+rvv10 | 500 | Co2H4O4 | 7.730 | 32 | −72.30268 |  | 1.5784 |
| VASP | r2scan+rvv10 (spin) | 500 | Co2H4O4 | 7.730 | 32 | −75.33979 |  | 0.0686 |
| VASP | r2scan+rvv10 (spin) | 500 | Co2H4O4 | 7.730 | 32 | −75.34308 |  | 0.0706 |
| VASP | r2scan+rvv10 (spin) | 500 | Co4H8O8 | 7.730 | 16 | −150.67874 |  | 0.1112 |
| VASP | r2scan+rvv10 (spin) | 500 | Co2H4O4 | 7.730 | 31 | −75.33818 |  | 0.0721 |
| VASP | r2scan+rvv10 (spin) | 600 | Co2H4O4 | 7.722 | 21 | −75.42849 | 0.244 | 0.0214 |
| VASP | r2scan+rvv10 (spin) | 600 | Co2H4O4 | 7.722 | 152 | −75.42921 | 0.224 | 0.0212 |
